# A pull to the peak of the stress for F1-1: Lu6GeAu

Its self-consistent runs, the preliminary ones and those for corrections included. Energies and band edges depend on the cutoff and k-points, and different programs and functionals share no zero
| Program | Functional | Cutoff (eV) | Cell | Å³/atom | k-points | Energy (eV) | Pressure (GPa) | Largest force (eV/Å) |
| --- | --- | --- | --- | --- | --- | --- | --- | --- |
| Our DFT code | r2scan+rvv10 | 500 | Lu24Au4Ge4 | 25.456 | 16 | −423646.01067 | −0.003 | 0.0066 |
| Our DFT code | r2scan+rvv10 | 500 | Lu24Au4Ge4 | 25.456 | 30 | −423646.00811 | −0.001 | 0.0124 |
| Our DFT code | r2scan+rvv10 | 500 | Lu24Au4Ge4 | 25.567 | 24 | −423645.99291 | −0.242 | 0.0008 |
| Our DFT code | r2scan+rvv10 | 500 | Lu24Au4Ge4 | 25.860 | 24 | −423645.95670 | −0.946 | 0.0008 |
| Our DFT code | r2scan+rvv10 | 500 | Lu24Au4Ge4 | 25.780 | 24 | −423645.96988 | −0.790 | 0.0006 |
| Our DFT code | r2scan+rvv10 | 500 | Lu24Au4Ge4 | 25.541 | 24 | −423645.99379 | −0.181 | 0.0005 |
| Our DFT code | r2scan+rvv10 | 500 | Lu24Au4Ge4 | 25.780 | 24 | −423645.79045 | −0.710 | 0.0015 |
| Our DFT code | r2scan+rvv10 | 500 | Lu24Au4Ge4 | 25.786 | 24 | −423645.79030 | −0.721 | 0.0010 |
| Our DFT code | r2scan+rvv10 | 500 | Lu24Au4Ge4 | 26.075 | 24 | −423645.18052 | −1.386 | 0.0016 |
| Our DFT code | r2scan+rvv10 | 500 | Lu24Au4Ge4 | 26.046 | 24 | −423645.18100 | −1.315 | 0.0006 |
| Our DFT code | r2scan+rvv10 | 500 | Lu24Au4Ge4 | 26.263 | 24 | −423644.40250 | −2.039 | 0.0062 |
| Our DFT code | r2scan+rvv10 | 500 | Lu24Au4Ge4 | 25.840 | 24 | −423644.46520 | −1.045 | 0.0054 |
| Our DFT code | r2scan+rvv10 | 500 | Lu24Au4Ge4 | 25.786 | 24 | −423644.46630 | −0.902 | 0.0086 |
| Our DFT code | r2scan+rvv10 | 500 | Lu24Au4Ge4 | 25.797 | 24 | −423644.46626 | −0.931 | 0.0074 |
| Our DFT code | r2scan+rvv10 | 500 | Lu24Au4Ge4 | 25.922 | 24 | −423645.52814 | −1.031 | 0.0012 |
| Our DFT code | r2scan+rvv10 | 500 | Lu24Au4Ge4 | 26.160 | 24 | −423644.77434 | −1.584 | 0.0025 |
| Our DFT code | r2scan+rvv10 | 500 | Lu24Au4Ge4 | 26.115 | 24 | −423644.77488 | −1.472 | 0.0085 |
| Our DFT code | r2scan+rvv10 | 500 | Lu24Au4Ge4 | 26.082 | 24 | −423644.98305 | −1.398 | 0.0030 |
| Our DFT code | r2scan+rvv10 | 500 | Lu24Au4Ge4 | 26.146 | 24 | −423644.56392 | −1.585 | 0.0022 |
| Our DFT code | r2scan+rvv10 | 500 | Lu24Au4Ge4 | 26.088 | 24 | −423644.56480 | −1.461 | 0.0023 |
| Our DFT code | r2scan+rvv10 | 500 | Lu24Au4Ge4 | 26.028 | 24 | −423644.57073 | −1.420 | 0.0025 |
| Our DFT code | r2scan+rvv10 | 500 | Lu24Au4Ge4 | 25.138 | 24 | −423644.44092 | 0.886 | 0.0035 |
| Our DFT code | r2scan+rvv10 | 500 | Lu24Au4Ge4 | 25.847 | 24 | −423644.58547 | −0.999 | 0.0063 |
| Our DFT code | r2scan+rvv10 | 500 | Lu24Au4Ge4 | 25.807 | 24 | −423644.58608 | −0.895 | 0.0085 |
